# A pull to the peak of the stress for S15: GeRh8Au3

Its self-consistent runs, the preliminary ones and those for corrections included. Energies and band edges depend on the program, functional, cutoff and k-points
| Program | Functional | Cutoff (eV) | Cell | Å³/atom | k-points | Energy (eV) | Pressure (GPa) | Largest force (eV/Å) |
| --- | --- | --- | --- | --- | --- | --- | --- | --- |
| Our DFT code | r2scan+rvv10 | 500 | Rh16Au6Ge2 | 14.517 | 21 | −190186.61390 | 0.011 | 0.0037 |
| Our DFT code | r2scan+rvv10 | 500 | Rh16Au6Ge2 | 14.517 | 45 | −190186.62099 | 0.002 | 0.0470 |
| Our DFT code | r2scan+rvv10 | 500 | Rh16Au6Ge2 | 14.580 | 36 | −190186.59370 | −0.852 | 0.0005 |
| Our DFT code | r2scan+rvv10 | 500 | Rh16Au6Ge2 | 14.788 | 36 | −190186.52826 | −4.027 | 0.0011 |
| Our DFT code | r2scan+rvv10 | 500 | Rh16Au6Ge2 | 14.565 | 36 | −190186.59400 | −0.612 | 0.0003 |
| Our DFT code | r2scan+rvv10 | 500 | Rh16Au6Ge2 | 14.566 | 36 | −190186.59400 | −0.626 | 0.0004 |
| Our DFT code | r2scan+rvv10 | 500 | Rh16Au6Ge2 | 14.704 | 36 | −190186.30280 | −1.953 | 0.0003 |
| Our DFT code | r2scan+rvv10 | 500 | Rh16Au6Ge2 | 14.728 | 36 | −190186.30361 | −2.320 | 0.0009 |
| Our DFT code | r2scan+rvv10 | 500 | Rh16Au6Ge2 | 14.924 | 36 | −190185.44704 | −3.082 | 0.0019 |
| Our DFT code | r2scan+rvv10 | 500 | Rh16Au6Ge2 | 15.004 | 36 | −190185.45537 | −4.208 | 0.0046 |
| Our DFT code | r2scan+rvv10 | 500 | Rh16Au6Ge2 | 15.262 | 36 | −190184.48542 | −3.315 | 0.0042 |
| Our DFT code | r2scan+rvv10 | 500 | Rh16Au6Ge2 | 15.323 | 36 | −190184.49040 | −4.079 | 0.0055 |
| Our DFT code | r2scan+rvv10 | 500 | Rh16Au6Ge2 | 15.627 | 36 | −190183.57246 | −3.772 | 0.0085 |
| Our DFT code | r2scan+rvv10 | 500 | Rh16Au6Ge2 | 15.639 | 36 | −190183.57257 | −3.933 | 0.0090 |
| Our DFT code | r2scan+rvv10 | 500 | Rh16Au6Ge2 | 14.868 | 36 | −190185.93730 | −3.533 | 0.0054 |
| Our DFT code | r2scan+rvv10 | 500 | Rh16Au6Ge2 | 14.859 | 36 | −190185.93746 | −3.379 | 0.0069 |
| Our DFT code | r2scan+rvv10 | 500 | Rh16Au6Ge2 | 15.166 | 36 | −190184.97450 | −3.702 | 0.0023 |
| Our DFT code | r2scan+rvv10 | 500 | Rh16Au6Ge2 | 14.932 | 36 | −190185.70913 | −3.874 | 0.0037 |
| Our DFT code | r2scan+rvv10 | 500 | Rh16Au6Ge2 | 15.085 | 36 | −190185.20187 | −3.627 | 0.0039 |
